# Phonons of TlSbO4 in DFT: K4TlSb6AuO18

Calculated with VASP (r²SCAN+rVV10) and phonopy.

## The displacements

| Run | Atom | Displacement (Å) | Energy above the undisplaced cell (meV) | Restoring force over displacement (eV/Å²) | Electronic steps |
| --- | --- | --- | --- | --- | --- |
| 1 | O 1 | 0.0000 −0.0200 0.0000 | 3.89 | 16.862 | 13 |
| 2 | O 1 | −0.0114 −0.0096 −0.0133 | 1.75 | 5.941 | 13 |
| 3 | O 1 | 0.0142 0.0083 −0.0115 | 2.53 | 9.850 | 12 |
| 4 | O 9 | 0.0000 −0.0200 0.0000 | 2.59 | 10.123 | 15 |
| 5 | O 9 | −0.0114 −0.0096 −0.0133 | 2.92 | 11.239 | 13 |
| 6 | O 9 | 0.0142 0.0083 −0.0115 | 3.88 | 16.594 | 14 |
| 7 | O 33 | 0.0000 −0.0200 0.0000 | 3.04 | 12.837 | 12 |
| 8 | O 33 | −0.0114 −0.0096 −0.0133 | 2.91 | 11.831 | 13 |
| 9 | O 33 | 0.0142 0.0083 −0.0115 | 4.02 | 16.336 | 13 |
| 10 | O 49 | 0.0000 −0.0200 0.0000 | 3.96 | 16.882 | 12 |
| 11 | O 49 | −0.0114 −0.0096 −0.0133 | 1.80 | 6.117 | 13 |
| 12 | O 49 | 0.0142 0.0083 −0.0115 | 2.57 | 9.993 | 15 |
| 13 | Sb 65 | 0.0000 −0.0200 0.0000 | 7.79 | 36.012 | 13 |
| 14 | Sb 65 | −0.0114 −0.0096 −0.0133 | 7.42 | 33.786 | 13 |
| 15 | Sb 65 | 0.0142 0.0083 −0.0115 | 7.13 | 33.164 | 14 |
| 16 | Tl 81 | 0.0000 −0.0200 0.0000 | 3.65 | 15.131 | 12 |
| 17 | Tl 81 | −0.0114 −0.0096 −0.0133 | 3.71 | 15.300 | 14 |
| 18 | Tl 81 | 0.0142 0.0083 −0.0115 | 2.72 | 10.295 | 14 |
| 19 | O 1 | 0.0000 0.0200 0.0000 | 3.88 | 16.065 | 14 |
| 20 | O 1 | 0.0114 0.0096 0.0133 | 1.82 | 5.963 | 15 |
| 21 | O 1 | −0.0142 −0.0083 0.0115 | 2.61 | 9.845 | 13 |
| 22 | O 9 | 0.0000 0.0200 0.0000 | 2.63 | 9.950 | 22 |
| 23 | O 9 | 0.0114 0.0096 0.0133 | 2.82 | 11.529 | 14 |
| 24 | O 9 | −0.0142 −0.0083 0.0115 | 3.83 | 15.974 | 13 |
| 25 | O 33 | 0.0000 0.0200 0.0000 | 3.27 | 12.772 | 12 |
| 26 | O 33 | 0.0114 0.0096 0.0133 | 3.15 | 12.520 | 12 |
| 27 | O 33 | −0.0142 −0.0083 0.0115 | 3.58 | 15.677 | 12 |
| 28 | O 49 | 0.0000 0.0200 0.0000 | 4.13 | 17.619 | 13 |
| 29 | O 49 | 0.0114 0.0096 0.0133 | 1.82 | 5.990 | 14 |
| 30 | O 49 | −0.0142 −0.0083 0.0115 | 2.66 | 10.220 | 13 |
| 31 | Sb 65 | 0.0000 0.0200 0.0000 | 7.77 | 35.894 | 12 |
| 32 | Sb 65 | 0.0114 0.0096 0.0133 | 7.23 | 33.544 | 12 |
| 33 | Sb 65 | −0.0142 −0.0083 0.0115 | 7.38 | 33.318 | 12 |
| 34 | Tl 81 | 0.0000 0.0200 0.0000 | 3.58 | 15.042 | 13 |
| 35 | Tl 81 | 0.0114 0.0096 0.0133 | 3.61 | 15.372 | 15 |
| 36 | Tl 81 | −0.0142 −0.0083 0.0115 | 2.63 | 10.510 | 15 |

## The run that the report quotes

```
DAV:   7    -0.174110486877E+04   -0.25080E-03   -0.40459E-03 16640   0.345E-01    0.742E-02
DAV:   8    -0.174110492430E+04   -0.55532E-04   -0.90340E-04 16376   0.238E-01    0.325E-02
DAV:   9    -0.174110493854E+04   -0.14240E-04   -0.28020E-04 13568   0.979E-02    0.266E-02
DAV:  10    -0.174110492987E+04    0.86702E-05   -0.10412E-04 11024   0.597E-02    0.756E-03
DAV:  11    -0.174110493163E+04   -0.17631E-05   -0.35794E-05  7856   0.367E-02    0.393E-03
DAV:  12    -0.174110492834E+04    0.32973E-05   -0.14088E-05  6672   0.325E-02    0.187E-03
DAV:  13    -0.174110492734E+04    0.99772E-06   -0.71591E-06  6656   0.230E-02
   1 F= -.17411049E+04 E0= -.17411049E+04  d E =-.786143E-39
```

```
  FREE ENERGIE OF THE ION-ELECTRON SYSTEM (eV)
  ---------------------------------------------------
  free  energy   TOTEN  =     -1741.10492734 eV

  energy  without entropy=    -1741.10492734  energy(sigma->0) =    -1741.10492734
 POSITION                                       TOTAL-FORCE (eV/Angst)
 -----------------------------------------------------------------------------------
     -2.25215     -4.89884     -5.92421        -0.003948     -0.002795      0.002159
     -2.25215    -10.21441     -5.92421         0.003409     -0.000731     -0.004054
      5.43353      0.41673     -5.92163         0.004964     -0.012343     -0.005294
      5.43353     -4.89884     -5.92163         0.003949      0.000267     -0.001587
      5.05543     -5.73230     -8.78633        -0.000789      0.023902      0.003402
      5.05543     -0.41673     -8.78633         0.045684     -0.158754      0.071981
     -2.63024    -11.04787     -8.78891        -0.000993      0.002072      0.002416
     -2.63024     -5.73230     -8.78891        -0.003089      0.002679      0.003077
     -1.20403     -2.02882     -6.93237         0.005998     -0.000198     -0.001499
     -1.20403     -7.34439     -6.93237         0.002665     -0.000704      0.005609
      6.48164      3.28675     -6.92979         0.008898      0.001159      0.016781
      6.48164     -2.02882     -6.92979        -0.003142      0.008390     -0.015575
      4.00731     -8.60232     -7.77817         0.008117     -0.061297     -0.038767
      4.00731     -3.28675     -7.77817        -0.003922      0.012602     -0.005288
     -3.67836    -13.91790     -7.78074        -0.003605     -0.000285     -0.004128
     -3.67836     -8.60232     -7.78074        -0.004233      0.001668     -0.001271
     -1.90485    -11.26011     -3.25474         0.010252      0.009211     -0.002676
     -1.90485     -5.94454     -3.25474        -0.012694     -0.001004      0.017840
     -0.50321    -11.26011    -10.61000         0.009096      0.005635      0.004611
     -0.50321     -5.94454    -10.61000         0.002876      0.001621      0.001999
      4.70813      0.62897    -11.45580         0.002262     -0.060739     -0.047762
      4.70813     -4.68661    -11.45580        -0.000006      0.011590     -0.005130
      3.30649      0.62897     -4.10053        -0.004762     -0.003504     -0.003851
      3.30649     -4.68661     -4.10053        -0.004235     -0.001151     -0.001137
      6.13435      2.24106     -9.59926        -0.077122     -0.082456     -0.006794
      6.13435     -3.07452     -9.59926         0.001092      0.024811      0.002775
     -1.55132     -3.07452     -9.60184         0.003631      0.003469     -0.002101
     -1.55132     -8.39009     -9.60184        -0.000468      0.000629     -0.002724
     -3.33106    -12.87220     -5.11127         0.000047     -0.010392     -0.007273
     -3.33106     -7.55663     -5.11127        -0.001781      0.003072      0.005503
      4.35461     -7.55663     -5.10870        -0.000121      0.002325      0.009189
      4.35461     -2.24106     -5.10870        -0.001772     -0.001992      0.000334
      2.70687      0.26156     -9.69846        -0.076898     -0.092189      0.005144
      2.70687     -5.05401     -9.69846        -0.008336      0.013994      0.002829
      1.30522      0.26156     -2.34319        -0.004897     -0.005360      0.004149
      1.30522     -5.05401     -2.34319        -0.008106     -0.006273      0.003819
      0.09642    -10.89270     -5.01208         0.008063      0.007125     -0.005666
      0.09642     -5.57713     -5.01208         0.000593      0.004587     -0.001481
      1.49806    -10.89270    -12.36735         0.013078      0.007508      0.004581
      1.49806     -5.57713    -12.36735        -0.001998      0.008740     -0.010725
     -0.60440     -2.39623     -1.33445         0.021651     -0.004323      0.002219
     -0.60440     -7.71180     -1.33445         0.001733     -0.003800     -0.004915
      0.79724     -2.39623     -8.68971         0.010929     -0.001431     -0.003336
      0.79724     -7.71180     -8.68971        -0.007371     -0.012881     -0.005269
      3.40769     -8.23492    -13.37609        -0.002200     -0.007584     -0.004184
      3.40769     -2.91934    -13.37609        -0.005637      0.009449      0.005901
      2.00604     -8.23492     -6.02082        -0.015218      0.006299      0.010104
      2.00604     -2.91934     -6.02082        -0.004916      0.007930      0.002630
     -0.54733     -2.83962     -4.53801         0.004732     -0.001937     -0.006609
     -0.54733     -8.15519     -4.53801        -0.001525      0.001367      0.000681
      0.85431     -2.83962    -11.89328         0.002461      0.000246      0.001714
      0.85431     -8.15519    -11.89328        -0.001793     -0.006352     -0.006146
      3.35062     -7.79153    -10.17252         0.076966     -0.148492      0.050682
      3.35062     -2.47596    -10.17252         0.000767      0.019746      0.004879
      1.94897     -7.79153     -2.81726        -0.001909      0.001481      0.003047
      1.94897     -2.47596     -2.81726        -0.000271      0.001075      0.000633
      7.83916      0.18183     -8.21307        -0.015678     -0.014843     -0.005384
      7.83916     -5.13374     -8.21307         0.004562      0.007413      0.001106
      0.15349     -5.13374     -8.21565        -0.000125      0.003203      0.000386
      0.15349    -10.44931     -8.21565         0.008275      0.001797     -0.008762
     -5.03587    -10.81297     -6.49747        -0.002696     -0.001022     -0.000166
     -5.03587     -5.49740     -6.49747         0.001049      0.001888      0.011831
      2.64980     -5.49740     -6.49489        -0.001455      0.002692      0.004257
      2.64980     -0.18183     -6.49489        -0.003659     -0.014302     -0.009334
      4.41656      1.26425     -9.60291         0.020618      0.720354      0.008071
      4.41656     -4.03132     -9.60291         0.003836     -0.040494     -0.001276
     -3.26911     -4.03132     -9.60548         0.006653      0.000675     -0.000823
     -3.26911     -9.34689     -9.60548         0.008382      0.002832     -0.002304
     -1.61328    -11.91540     -5.10763        -0.014690     -0.005512      0.009780
     -1.61328     -6.59982     -5.10763        -0.000027     -0.007606     -0.011155
      6.07240     -6.59982     -5.10505        -0.015064     -0.010474     -0.010737
      6.07240     -1.28425     -5.10505        -0.003459      0.006993      0.013621
      6.77322     -6.68911     -8.78269        -0.051873     -0.047336     -0.019768
      6.77322     -1.37353     -8.78269         0.075233     -0.047906      0.009505
     -0.91245    -12.00468     -8.78526        -0.012641     -0.003421      0.001521
     -0.91245     -6.68911     -8.78526        -0.001711     -0.003443     -0.002213
     -3.96993     -3.94204     -5.92785         0.010530      0.027178     -0.019138
     -3.96993     -9.25761     -5.92785         0.005771     -0.007635      0.003479
      3.71574      1.37353     -5.92527         0.012577      0.027481     -0.025689
      3.71574     -3.94204     -5.92527         0.003421     -0.007652      0.003376
      0.08143     -3.89109     -6.48041        -0.000443      0.001383      0.004395
      0.08143     -9.20667     -6.48041         0.001851      0.005489      0.005585
      7.76710      1.42448     -6.47784        -0.004853      0.007082      0.006877
      7.76710     -3.89109     -6.47784         0.003315     -0.001272      0.002878
      2.72186     -6.74005     -8.23012         0.040355     -0.043159     -0.043010
      2.72186     -1.42448     -8.23012        -0.037498     -0.041172      0.027129
     -4.96381    -12.05562     -8.23270         0.004055     -0.001348     -0.001015
     -4.96381     -6.74005     -8.23270        -0.003609     -0.004886     -0.008401
     -0.61939     -4.08226     -2.80278        -0.010972      0.017682      0.005842
     -0.61939     -9.39784     -2.80278        -0.000265     -0.008170      0.002111
      0.78225     -4.08226    -10.15805         0.003010     -0.008743      0.001681
      0.78225     -9.39784    -10.15805        -0.018553      0.026051      0.001082
      3.42268     -6.54888    -11.90776         0.008126     -0.030468      0.045743
      3.42268     -1.23331    -11.90776        -0.012178     -0.024549     -0.038345
      2.02104     -6.54888     -4.55249         0.004548     -0.000458     -0.007575
      2.02104     -1.23331     -4.55249        -0.000876     -0.000005     -0.000609
 -----------------------------------------------------------------------------------
    total drift:                                0.000251     -0.001680      0.001619
```

## Frequencies at the wave vectors that the supercell holds, in THz

(0.000, 0.500, 0.500): 1.41 1.41 1.89 1.89 2.37 2.37 2.68 2.68 2.97 2.97 3.42 3.42 3.47 3.47 4.55 4.55 5.10 5.10 5.41 5.41 5.45 5.45 6.20 6.20 6.69 6.69 7.36 7.36 7.71 7.71 7.94 7.94 8.31 8.31 8.80 8.80 9.27 9.27 10.45 10.45 11.29 11.29 11.72 11.72 12.17 12.17 13.10 13.10 13.74 13.74 14.12 14.12 15.42 15.42 15.87 15.87 16.55 16.55 18.28 18.28 19.21 19.21 19.24 19.24 20.87 20.87 21.05 21.05 22.77 22.77 23.38 23.38

(0.500, 0.000, 0.500): 1.76 1.76 2.13 2.13 2.25 2.25 2.54 2.54 2.77 2.77 3.12 3.12 3.87 3.87 4.58 4.58 5.01 5.01 5.30 5.30 5.75 5.75 6.29 6.29 6.76 6.76 7.16 7.16 7.81 7.81 8.05 8.05 8.46 8.46 8.84 8.84 9.69 9.69 10.21 10.21 10.45 10.45 12.20 12.20 12.73 12.73 13.40 13.40 14.03 14.03 14.47 14.47 15.37 15.37 15.86 15.86 16.95 16.95 17.30 17.30 19.28 19.28 19.94 19.94 20.39 20.39 21.28 21.28 22.43 22.43 23.22 23.22

(0.500, 0.500, 0.000): 1.88 1.88 1.96 1.96 2.40 2.40 2.70 2.70 3.02 3.02 3.09 3.09 3.94 3.94 4.63 4.63 5.23 5.23 5.71 5.71 5.80 5.80 6.34 6.34 6.36 6.36 6.85 6.85 7.82 7.82 7.93 7.93 8.27 8.27 9.21 9.21 9.64 9.64 9.88 9.88 11.63 11.63 12.05 12.05 12.65 12.65 12.87 12.87 14.10 14.10 14.14 14.14 15.40 15.40 15.84 15.84 17.41 17.41 17.58 17.58 19.18 19.18 19.25 19.25 20.70 20.70 20.71 20.71 23.00 23.00 23.16 23.16
